# Phonons of NaZn4As3 in DFT: NaZn2AsSe

Calculated with VASP (r²SCAN+rVV10) and phonopy.

## The displacements

| Run | Atom | Displacement (Å) | Energy above the undisplaced cell (meV) | Restoring force over displacement (eV/Å²) | Electronic steps |
| --- | --- | --- | --- | --- | --- |
| 1 | Na 1 | −0.0100 0.0019 0.0172 | 0.51 | 2.145 | 14 |
| 2 | Zn 8 | −0.0100 0.0019 0.0172 | 0.32 | 2.851 | 15 |
| 3 | Zn 22 | −0.0100 0.0019 0.0172 | 1.06 | 5.645 | 14 |
| 4 | As 36 | −0.0100 0.0019 0.0172 | 1.94 | 8.402 | 14 |
| 5 | As 50 | −0.0100 0.0019 0.0172 | 0.95 | 4.776 | 15 |
| 6 | Zn 8 | 0.0100 −0.0019 −0.0172 | 0.78 | 2.841 | 13 |
| 7 | Zn 22 | 0.0100 −0.0019 −0.0172 | 1.25 | 5.932 | 13 |
| 8 | As 36 | 0.0100 −0.0019 −0.0172 | 1.33 | 8.069 | 13 |
| 9 | Na 1 | 0.0100 −0.0019 −0.0172 | 0.52 | 1.991 | 15 |
| 10 | As 50 | 0.0100 −0.0019 −0.0172 | 0.95 | 4.773 | 14 |

## The run that the report quotes

```
DAV:   8    -0.580182650715E+03    0.12410E-03   -0.81704E-04  7800   0.429E-01    0.194E-02
DAV:   9    -0.580182599044E+03    0.51671E-04   -0.24626E-04  9195   0.168E-01    0.131E-02
DAV:  10    -0.580182547557E+03    0.51487E-04   -0.10904E-04  7140   0.138E-01    0.549E-03
DAV:  11    -0.580182513172E+03    0.34385E-04   -0.20144E-05  5625   0.667E-02    0.400E-03
DAV:  12    -0.580182508616E+03    0.45555E-05   -0.44401E-06  5175   0.433E-02    0.151E-03
DAV:  13    -0.580182502330E+03    0.62866E-05   -0.11195E-06  4230   0.148E-02    0.591E-04
DAV:  14    -0.580182500902E+03    0.14277E-05   -0.11287E-06  3960   0.925E-03 
   1 F= -.58018250E+03 E0= -.58018250E+03  d E =-.588247E-15
```

```
  FREE ENERGIE OF THE ION-ELECTRON SYSTEM (eV)
  ---------------------------------------------------
  free  energy   TOTEN  =      -580.1825009018 eV

  energy  without entropy=     -580.1825009018  energy(sigma->0) =     -580.18250090
 POSITION                                       TOTAL-FORCE (eV/Angst)
 -----------------------------------------------------------------------------------
     -8.26027     -4.76907      5.36054        -0.001260     -0.002384      0.001057
     -2.06507     -8.34587      5.36054         0.002153     -0.002720     -0.001472
     -4.13013     -4.76907      5.36054        -0.000018      0.000346     -0.000520
     -6.19520     -1.19227      5.36054        -0.002234      0.002224      0.000273
      0.00000     -4.76907      5.36054         0.002804     -0.001096      0.001678
     -2.06507     -1.19227      5.36054         0.001670      0.001601     -0.001415
     -6.19520     -8.34587      5.36054        -0.009155      0.002895      0.006884
      2.06507     -3.57680      2.94313        -0.000004     -0.000089      0.011524
    -10.32533     -3.57680      2.94313         0.000730     -0.000737      0.010813
     -4.13013     -7.15360      2.94313        -0.001081      0.000975      0.009406
     -6.19520     -3.57680      2.94313        -0.000225     -0.000296      0.013166
      0.00000     -7.15360      2.94313         0.000627      0.000595      0.011527
     -2.06507     -3.57680      2.94313         0.000477     -0.000592      0.012782
      4.13013     -7.15360      2.94313        -0.000783      0.000141      0.012712
    -10.32533     -5.96134      7.77795        -0.055843      0.031733     -0.000062
    -12.39040     -2.38453      7.77795         0.002100     -0.000560     -0.011971
     -6.19520     -5.96133      7.77795        -0.011408     -0.002926     -0.014657
     -8.26027     -2.38453      7.77795        -0.000849     -0.000671     -0.012453
     -2.06507     -5.96134      7.77795         0.001195      0.002382     -0.011597
     -4.13013     -2.38453      7.77795         0.000376     -0.003565     -0.012443
      2.06507     -5.96133      7.77795        -0.003906     -0.012304     -0.009625
     -8.26027     -7.15360      9.66874         0.000787     -0.001049      0.096002
    -10.32534     -3.57680      9.66874        -0.000699     -0.001692      0.005473
     -4.13013     -7.15360      9.66874        -0.000306      0.000263      0.007418
     -6.19520     -3.57680      9.66874         0.000721     -0.000563      0.005937
     -8.26027      0.00000      9.66874         0.000833      0.001407      0.005681
     -2.06507     -3.57680      9.66874         0.001414      0.000508      0.005499
    -14.45547     -3.57680      9.66874        -0.000831      0.000751      0.006978
     -0.00000     -2.38454      1.05234         0.000576      0.004325     -0.004759
      6.19520     -5.96134      1.05234         0.000730      0.001010     -0.005529
     -6.19520     -5.96134      1.05234         0.004333     -0.002596     -0.005083
     -0.00000     -9.53814      1.05234        -0.000594     -0.000727     -0.005070
     -2.06507     -5.96134      1.05234        -0.001832     -0.000945     -0.005614
     -4.13013     -2.38454      1.05234        -0.000336      0.000013     -0.004947
      2.06507     -5.96134      1.05234        -0.001513     -0.001268     -0.005332
     -8.27023     -7.15168      7.26086         0.098456     -0.019837     -0.155289
    -10.32533     -3.57680      7.24362        -0.002376      0.000817     -0.020329
     -4.13013     -7.15360      7.24362        -0.008471     -0.002242     -0.021827
     -6.19520     -3.57680      7.24362        -0.002146     -0.000749     -0.021246
      0.00000     -7.15360      7.24362        -0.002220     -0.002712     -0.020807
     -2.06506     -3.57680      7.24362        -0.005265      0.002793     -0.020518
     -4.13013      0.00000      7.24362        -0.003062      0.006717     -0.021739
     -0.00000     -2.38454      3.47746         0.000378     -0.001537      0.023330
     -4.13014     -9.53814      3.47746        -0.000241     -0.000374      0.019399
     -6.19520     -5.96134      3.47746        -0.002519      0.000533      0.025026
     -8.26027     -2.38454      3.47746         0.000007      0.000215      0.018984
     -2.06507     -5.96134      3.47746         0.000306      0.000060      0.019315
     -4.13014     -2.38454      3.47746         0.000037      0.000225      0.019217
      2.06506     -5.96134      3.47746         0.000970      0.001188      0.023348
      2.06507     -3.57680      0.00000         0.000020     -0.000232     -0.001669
      0.00000      0.00000      0.00000         0.001404     -0.009736      0.006947
     -4.13013     -7.15360      0.00000        -0.011089      0.007248      0.012167
     -6.19520     -3.57680      0.00000         0.000416     -0.000073     -0.000698
      0.00000     -7.15360      0.00000         0.007609      0.003670      0.004540
     -2.06507     -3.57680      0.00000         0.000137      0.000409      0.000005
      4.13013     -7.15360      0.00000        -0.000999     -0.000772     -0.000415
 -----------------------------------------------------------------------------------
    total drift:                               -0.000035     -0.000238      0.000064
```

## Frequencies at the wave vectors that the supercell holds, in THz

These come from a first analysis of the same forces, which didn't restore the crystal's symmetry, and differ slightly from the report's.

(0.143, 0.429, 0.429): 0.35i 1.14 1.55 1.81 1.99 2.35 2.47 2.74 3.01 3.91 3.96 3.97 4.21 4.33 4.63 4.98 5.11 5.71 6.23 6.37 6.99 7.04 7.30 7.37

Further known sources of error: the phonons' missing dipole–dipole term.
